# Inelastic neutron scattering: Os5Pd3, polymorph S6

Os5Pd3 is treated as an alloy, with no charges.

Inelastic neutron scattering of polymorph S6: peaks of a powder's coherent one-phonon spectrum at 20 K, from the learned potential's phonons, averaged over Q from 2 to 10 1/Å
A peak is a bin, 0.38 meV wide, that stands over three combined standard errors above the dip between it and any higher one. The search starts after the first bin that lies wholly above 0.1 THz, and at most the ten highest are listed.
| Energy (meV) | THz | S (fm² per meV and atom) | Standard error of S over ten batches of directions |
| --- | --- | --- | --- |
| 16.6 | 4.02 | 0.1835 | ±0.0060 |
| 17.4 | 4.21 | 0.1894 | ±0.0056 |
| 19.7 | 4.76 | 0.1526 | ±0.0045 |
| 22.4 | 5.41 | 0.1372 | ±0.0048 |
| 26.2 | 6.33 | 0.1375 | ±0.0051 |

Limits and warnings
The bars cover the sampling alone. Incoherent scattering, absorption, scattering by several phonons and the modes' widths are left out, as is which Q and E an instrument can reach.

Wall time and hardware
The phonons, the pair distributions and the neutron spectra together, in the learned potential, for S6 (16 atoms in the cell): 28 s on one H100 and 20 CPU cores, both shared with up to five other calculations.
